# Searches of neighbouring compositions: Ga2Ir3Pb3O12

DFT here is VASP in r²SCAN+rVV10. “The potential” is a learned interatomic potential.

Ga2Ir2Pb2O9, as DFT relaxed it:
P2/m; a 6.291, b 3.182, c 9.382, α 90.0, β 91.7, γ 90.0
Ga 2m 0.216 0.000 0.791
Ir 1g 0.500 0.000 0.500
Ir 1f 0.000 0.500 0.500
Pb 2n 0.303 0.500 0.134
O 2m 0.013 0.000 0.635
O 2m 0.482 0.000 0.712
O 2n 0.692 0.500 0.511
O 2n 0.149 0.500 0.877
O 1d 0.500 0.000 0.000
Ga has 4 O at 1.84–1.91 Å; Ir has 6 O at 1.94–2.03 Å; Pb has 6 O at 2.40–2.84 Å.

The relaxation of Ga2Ir2Pb2O9 on the coarser k-mesh, printed by the script:
step   energy/eV  volume/Å³  force/(eV/Å)  pressure/GPa  cycles
   1  -310.99225    187.084        0.2029         1.287      24
   2  -311.00428    187.706        0.0104         0.042      16

VASP's OSZICAR for Ga2Ir2Pb2O9, on the final 10×5×4 k-mesh:
       N       E                     dE             d eps       ncg     rms          rms(c)
DAV:   1    -0.311156408058E+03   -0.31116E+03   -0.35066E+00 17608   0.165E+01    0.784E+00
DAV:   2    -0.311516843695E+03   -0.36044E+00   -0.31932E+00 19344   0.103E+01    0.109E+01
DAV:   3    -0.310947121082E+03    0.56972E+00   -0.83344E-01 18819   0.526E+00    0.424E+00
DAV:   4    -0.311005082193E+03   -0.57961E-01   -0.15572E-01 20960   0.213E+00    0.295E+00
DAV:   5    -0.311005285786E+03   -0.20359E-03   -0.42018E-02 22640   0.125E+00    0.189E+00
DAV:   6    -0.311004170666E+03    0.11151E-02   -0.17990E-02 22136   0.516E-01    0.986E-01
DAV:   7    -0.311003917413E+03    0.25325E-03   -0.48042E-03 21534   0.421E-01    0.531E-01
DAV:   8    -0.311003155660E+03    0.76175E-03   -0.19062E-03 22744   0.268E-01    0.265E-01
DAV:   9    -0.311003378139E+03   -0.22248E-03   -0.52912E-04 20472   0.135E-01    0.190E-01
DAV:  10    -0.311003369292E+03    0.88476E-05   -0.15185E-04 18240   0.461E-02    0.224E-01
DAV:  11    -0.311003477664E+03   -0.10837E-03   -0.45004E-05 15451   0.336E-02    0.352E-01
DAV:  12    -0.311003421207E+03    0.56457E-04   -0.69120E-05 16360   0.426E-02    0.275E-01
DAV:  13    -0.311003306394E+03    0.11481E-03   -0.14208E-05 13344   0.207E-02    0.149E-01
DAV:  14    -0.311003298318E+03    0.80770E-05   -0.30802E-06 10792   0.169E-02    0.142E-01
DAV:  15    -0.311003159065E+03    0.13925E-03   -0.17069E-06 10320   0.144E-02    0.475E-02
DAV:  16    -0.311003135389E+03    0.23677E-04   -0.13333E-06 10280   0.105E-02    0.688E-02
DAV:  17    -0.311003129444E+03    0.59446E-05   -0.10166E-06 10264   0.894E-03    0.718E-02
DAV:  18    -0.311003132689E+03   -0.32450E-05   -0.90908E-07 10256   0.848E-03
   1 F= -.31100313E+03 E0= -.31099784E+03  d E =-.105875E-01

Ga2Ir2Pb3O10, as DFT relaxed it:
P1; a 6.244, b 6.929, c 11.307, α 74.6, β 74.1, γ 76.9
Ga 0.323 0.804 0.965
Ga 0.655 0.934 0.728
Ga 0.831 0.777 0.963
Ga 0.160 0.962 0.729
Ir 0.989 0.659 0.207
Ir 0.572 0.808 0.466
Ir 0.490 0.661 0.206
Ir 0.074 0.810 0.465
Pb 0.919 0.349 0.504
Pb 0.870 0.167 0.194
Pb 0.746 0.257 0.874
Pb 0.436 0.330 0.483
Pb 0.365 0.168 0.195
Pb 0.253 0.485 0.761
O 0.887 0.732 0.373
O 0.572 0.539 0.582
O 0.755 0.474 0.266
O 0.411 0.757 0.796
O 0.875 0.139 0.694
O 0.060 0.087 0.350
O 0.569 0.986 0.903
O 0.091 0.611 0.034
O 0.729 0.845 0.135
O 0.757 0.897 0.556
O 0.388 0.734 0.372
O 0.095 0.539 0.580
O 0.256 0.475 0.267
O 0.933 0.750 0.790
O 0.388 0.137 0.681
O 0.564 0.082 0.347
O 0.042 0.999 0.906
O 0.586 0.609 0.034
O 0.226 0.848 0.137
O 0.254 0.897 0.558
Ga has 6 O at 1.93–2.12 Å; Ir has 6 O at 1.97–2.05 Å; Pb has 3 to 5 O at 2.24–2.68 Å.

The relaxation of Ga2Ir2Pb3O10 on the coarser k-mesh, printed by the script:
step   energy/eV  volume/Å³  force/(eV/Å)  pressure/GPa  cycles
   1  -748.60542    444.661        0.5391         1.689      28
   2   -748.6985    447.476        0.1803        -0.016      15
   3  -748.70345    447.047        0.0419         0.027      14
   4  -748.70375    447.209         0.008        -0.061      16

VASP's OSZICAR for Ga2Ir2Pb3O10, on the final 4×4×2 k-mesh:
       N       E                     dE             d eps       ncg     rms          rms(c)
DAV:   1     0.852282463753E+04    0.85228E+04   -0.16081E+05 20962   0.294E+03
DAV:   2     0.186384380968E+04   -0.66590E+04   -0.61593E+04 20040   0.118E+03
DAV:   3    -0.366670399693E+03   -0.22305E+04   -0.20782E+04 20730   0.636E+02
DAV:   4    -0.860916275225E+03   -0.49425E+03   -0.46611E+03 29528   0.357E+02
DAV:   5    -0.906749576200E+03   -0.45833E+02   -0.43162E+02 30792   0.111E+02
DAV:   6    -0.909911320720E+03   -0.31617E+01   -0.30117E+01 31136   0.250E+01    0.128E+02
DAV:   7    -0.745325842971E+03    0.16459E+03   -0.11977E+02 28120   0.474E+01    0.960E+01
DAV:   8    -0.747277707725E+03   -0.19519E+01   -0.43221E+01 31376   0.277E+01    0.692E+01
DAV:   9    -0.748360687261E+03   -0.10830E+01   -0.67819E+00 30672   0.126E+01    0.488E+01
DAV:  10    -0.748640696961E+03   -0.28001E+00   -0.29552E+00 28960   0.944E+00    0.235E+01
DAV:  11    -0.748589978228E+03    0.50719E-01   -0.10426E+00 29552   0.771E+00    0.845E+00
DAV:  12    -0.748682780944E+03   -0.92803E-01   -0.31754E-01 27968   0.404E+00    0.485E+00
DAV:  13    -0.748739584741E+03   -0.56804E-01   -0.19002E-01 31024   0.240E+00    0.255E+00
DAV:  14    -0.748747373929E+03   -0.77892E-02   -0.40110E-02 30576   0.113E+00    0.150E+00
DAV:  15    -0.748748471917E+03   -0.10980E-02   -0.11969E-02 31320   0.497E-01    0.116E+00
DAV:  16    -0.748748816520E+03   -0.34460E-03   -0.37684E-03 31376   0.275E-01    0.101E+00
DAV:  17    -0.748748622341E+03    0.19418E-03   -0.21621E-03 31504   0.210E-01    0.674E-01
DAV:  18    -0.748747443725E+03    0.11786E-02   -0.21808E-03 31136   0.236E-01    0.221E-01
DAV:  19    -0.748747756225E+03   -0.31250E-03   -0.87406E-04 29368   0.196E-01    0.288E-01
DAV:  20    -0.748747640266E+03    0.11596E-03   -0.26293E-04 25552   0.544E-02    0.281E-01
DAV:  21    -0.748747227963E+03    0.41230E-03   -0.14472E-04 23152   0.530E-02    0.150E-01
DAV:  22    -0.748746869082E+03    0.35888E-03   -0.10201E-04 22592   0.521E-02    0.774E-02
DAV:  23    -0.748747006572E+03   -0.13749E-03   -0.33243E-05 17328   0.473E-02    0.478E-02
DAV:  24    -0.748746848168E+03    0.15840E-03   -0.10084E-05 13560   0.215E-02    0.631E-02
DAV:  25    -0.748747082701E+03   -0.23453E-03   -0.70651E-06 13480   0.232E-02    0.769E-02
DAV:  26    -0.748747069471E+03    0.13230E-04   -0.45956E-06 12976   0.141E-02    0.699E-02
DAV:  27    -0.748747066807E+03    0.26633E-05   -0.31172E-06 12856   0.129E-02
   1 F= -.74874707E+03 E0= -.74874707E+03  d E =-.477925E-11  mag=    -0.0005

Ga2Ir3Pb2O11, as DFT relaxed it:
Cm; a 13.727, b 3.195, c 20.725, α 90.0, β 99.3, γ 90.0
Ga 2a 0.302 0.000 0.101
Ga 2a 0.247 0.500 0.737
Ga 2a 0.370 0.000 0.634
Ga 2a 0.155 0.000 0.871
Ir 2a 0.340 0.500 0.486
Ir 2a 0.474 0.500 0.207
Ir 2a 0.391 0.000 0.342
Ir 2a 0.337 0.500 0.967
Ir 2a 0.052 0.000 0.724
Ir 2a 0.436 0.000 0.841
Pb 2a 0.192 0.500 0.212
Pb 2a 0.069 0.500 0.040
Pb 2a 0.147 0.000 0.380
Pb 2a 0.093 0.500 0.552
O 2a 0.429 0.000 0.255
O 2a 0.476 0.500 0.369
O 2a 0.451 0.500 0.035
O 2a 0.345 0.500 0.143
O 2a 0.285 0.000 0.011
O 2a 0.350 0.000 0.429
O 2a 0.173 0.000 0.117
O 2a 0.017 0.500 0.160
O 2a 0.103 0.000 0.261
O 2a 0.302 0.500 0.320
O 2a 0.192 0.500 0.462
O 2a 0.499 0.000 0.765
O 2a 0.021 0.000 0.878
O 2a 0.487 0.500 0.514
O 2a 0.438 0.500 0.648
O 2a 0.326 0.000 0.545
O 2a 0.379 0.000 0.921
O 2a 0.281 0.000 0.690
O 2a 0.113 0.500 0.685
O 2a 0.181 0.000 0.786
O 2a 0.353 0.500 0.807
O 2a 0.200 0.500 0.909
Ga has 4 or 6 O at 1.82–2.17 Å; Ir has 6 O at 1.92–2.06 Å; Pb has 3 to 7 O at 2.22–2.73 Å.

The relaxation of Ga2Ir3Pb2O11 on the coarser k-mesh, printed by the script:
step   energy/eV  volume/Å³  force/(eV/Å)  pressure/GPa  cycles
   1  -754.22871    445.392        0.3167         1.523      27
   2  -754.27254    447.865        0.1636        -0.048      18
   3  -754.26578    450.139        0.1765        -0.372      18
   4  -754.28252    448.578        0.0242         0.031      16

VASP's OSZICAR for Ga2Ir3Pb2O11, on the final 11×5×2 k-mesh:
       N       E                     dE             d eps       ncg     rms          rms(c)
DAV:   1     0.881050186048E+04    0.88105E+04   -0.17205E+05 62536   0.270E+03
DAV:   2     0.156480801710E+04   -0.72457E+04   -0.66799E+04 61464   0.114E+03
DAV:   3    -0.499216400235E+03   -0.20640E+04   -0.19143E+04 61072   0.588E+02
DAV:   4    -0.901568827199E+03   -0.40235E+03   -0.37838E+03 88568   0.308E+02
DAV:   5    -0.935026298475E+03   -0.33457E+02   -0.31373E+02 92080   0.918E+01
DAV:   6    -0.937389844189E+03   -0.23635E+01   -0.22391E+01 97064   0.203E+01    0.157E+02
DAV:   7    -0.746995213975E+03    0.19039E+03   -0.11075E+02 83592   0.414E+01    0.113E+02
DAV:   8    -0.752935240083E+03   -0.59400E+01   -0.58553E+01 94136   0.319E+01    0.797E+01
DAV:   9    -0.753377761679E+03   -0.44252E+00   -0.78602E+00 87176   0.146E+01    0.565E+01
DAV:  10    -0.754792337403E+03   -0.14146E+01   -0.72989E+00 85392   0.150E+01    0.277E+01
DAV:  11    -0.754365743315E+03    0.42659E+00   -0.12942E+01 86432   0.123E+01    0.137E+01
DAV:  12    -0.754195918449E+03    0.16982E+00   -0.19146E+00 81272   0.607E+00    0.727E+00
DAV:  13    -0.754246820594E+03   -0.50902E-01   -0.59317E-01 85992   0.286E+00    0.560E+00
DAV:  14    -0.754272682887E+03   -0.25862E-01   -0.14956E-01 86264   0.186E+00    0.366E+00
DAV:  15    -0.754309761979E+03   -0.37079E-01   -0.90650E-02 89584   0.116E+00    0.274E+00
DAV:  16    -0.754310151689E+03   -0.38971E-03   -0.49117E-02 89784   0.909E-01    0.187E+00
DAV:  17    -0.754316455971E+03   -0.63043E-02   -0.15720E-02 91112   0.584E-01    0.107E+00
DAV:  18    -0.754317114742E+03   -0.65877E-03   -0.91460E-03 89272   0.420E-01    0.692E-01
DAV:  19    -0.754316852778E+03    0.26196E-03   -0.32891E-03 90792   0.241E-01    0.421E-01
DAV:  20    -0.754316632852E+03    0.21993E-03   -0.19436E-03 91144   0.162E-01    0.288E-01
DAV:  21    -0.754316556271E+03    0.76582E-04   -0.74954E-04 85592   0.916E-02    0.238E-01
DAV:  22    -0.754316477511E+03    0.78759E-04   -0.43172E-04 81000   0.103E-01    0.106E-01
DAV:  23    -0.754316408652E+03    0.68859E-04   -0.17814E-04 82864   0.529E-02    0.577E-02
DAV:  24    -0.754316382896E+03    0.25756E-04   -0.48326E-05 50992   0.401E-02    0.337E-02
DAV:  25    -0.754316387329E+03   -0.44329E-05   -0.19456E-05 42368   0.259E-02
   1 F= -.75431639E+03 E0= -.75429019E+03  d E =-.523996E-01  mag=    -0.0532

Ga2Ir4Pb3O14, as DFT relaxed it:
Pm; a 6.352, b 6.221, c 8.789, α 90.0, β 104.9, γ 90.0
Ga 2c 0.164 0.746 0.677
Ir 2c 0.989 0.749 0.993
Ir 1b 0.497 0.500 0.992
Ir 1a 0.480 0.000 0.995
Pb 1a 0.880 0.000 0.321
Pb 1a 0.657 0.000 0.665
Pb 1b 0.309 0.500 0.332
O 1b 0.189 0.500 0.999
O 1a 0.179 0.000 0.997
O 2c 0.920 0.247 0.754
O 2c 0.545 0.748 0.138
O 1a 0.170 0.000 0.566
O 1b 0.170 0.500 0.563
O 2c 0.429 0.754 0.834
O 2c 0.063 0.751 0.227
O 1b 0.797 0.500 0.984
O 1a 0.786 0.000 0.979
Ga has 4 O at 1.84–1.89 Å; Ir has 6 O at 1.92–2.07 Å; Pb has 3 O at 2.22–2.67 Å.

The relaxation of Ga2Ir4Pb3O14 on the coarser k-mesh, printed by the script:
step   energy/eV  volume/Å³  force/(eV/Å)  pressure/GPa  cycles
   1  -507.52987    335.654        0.4906         1.253      51
   2  -507.53479    342.398        0.4667         0.012      16
   3  -507.59095    338.478        0.1216        -0.429      13
   4  -507.58709    340.386        0.0584        -0.791      14
   5  -507.58991    340.005        0.0185        -0.658      13
   6  -507.64628    340.005        0.1567        -0.813      25
   7  -507.65193    333.234        0.1683         0.549      15
   8  -507.66759    335.773        0.0503        -0.008      15
   9   -507.6736    335.773        0.0619        -0.021      26
  10  -507.64485    342.518         0.069        -1.301      17
  11   -507.6733    335.384          0.05         0.101      15
  12   -507.6743    335.688        0.0065          0.02      13

VASP's OSZICAR for Ga2Ir4Pb3O14, on the final 6×6×4 k-mesh:
       N       E                     dE             d eps       ncg     rms          rms(c)
DAV:   1     0.504515923196E+04    0.50452E+04   -0.12030E+05 42270   0.258E+03
DAV:   2     0.733052231730E+03   -0.43121E+04   -0.39791E+04 43260   0.110E+03
DAV:   3    -0.424623236750E+03   -0.11577E+04   -0.10811E+04 43680   0.544E+02
DAV:   4    -0.616262311237E+03   -0.19164E+03   -0.18463E+03 58020   0.283E+02
DAV:   5    -0.626910809429E+03   -0.10648E+02   -0.10195E+02 58840   0.617E+01
DAV:   6    -0.627600825433E+03   -0.69002E+00   -0.66866E+00 62150   0.134E+01    0.130E+02
DAV:   7    -0.503700572940E+03    0.12390E+03   -0.10282E+02 49970   0.415E+01    0.917E+01
DAV:   8    -0.506719211868E+03   -0.30186E+01   -0.34324E+01 59860   0.278E+01    0.685E+01
DAV:   9    -0.507583832282E+03   -0.86462E+00   -0.24389E+00 58030   0.945E+00    0.523E+01
DAV:  10    -0.507245033783E+03    0.33880E+00   -0.25746E+00 55840   0.106E+01    0.126E+01
DAV:  11    -0.507653631702E+03   -0.40860E+00   -0.12209E+00 55140   0.543E+00    0.700E+00
DAV:  12    -0.507619488318E+03    0.34143E-01   -0.32007E-01 52750   0.222E+00    0.421E+00
DAV:  13    -0.507661384265E+03   -0.41896E-01   -0.97985E-02 56930   0.159E+00    0.240E+00
DAV:  14    -0.507674433791E+03   -0.13050E-01   -0.48703E-02 57110   0.999E-01    0.120E+00
DAV:  15    -0.507677926562E+03   -0.34928E-02   -0.14345E-02 56270   0.485E-01    0.927E-01
DAV:  16    -0.507679716831E+03   -0.17903E-02   -0.75489E-03 57920   0.320E-01    0.737E-01
DAV:  17    -0.507680254634E+03   -0.53780E-03   -0.13044E-02 52460   0.381E-01    0.310E-01
DAV:  18    -0.507680643760E+03   -0.38913E-03   -0.16118E-03 51920   0.225E-01    0.237E-01
DAV:  19    -0.507680675550E+03   -0.31790E-04   -0.53423E-04 55900   0.748E-02    0.198E-01
DAV:  20    -0.507680591081E+03    0.84469E-04   -0.59177E-04 50790   0.667E-02    0.842E-02
DAV:  21    -0.507680619897E+03   -0.28816E-04   -0.15277E-04 49020   0.561E-02    0.741E-02
DAV:  22    -0.507680596061E+03    0.23836E-04   -0.23245E-05 32110   0.218E-02    0.373E-02
DAV:  23    -0.507680592798E+03    0.32627E-05   -0.51290E-06 28090   0.194E-02
   1 F= -.50768059E+03 E0= -.50766809E+03  d E =-.250109E-01  mag=     0.7823

PbO, as DFT relaxed it:
P4/nmm (origin choice 1); a 3.985, b 3.985, c 5.025, α 90.0, β 90.0, γ 90.0
Pb 2c 0.500 0.000 0.236
O 2a 0.500 0.500 0.000
Pb has 4 O at 2.32 Å.

The relaxation of PbO on the coarser k-mesh, printed by the script:
step   energy/eV  volume/Å³  force/(eV/Å)  pressure/GPa  cycles
   1  -127.69711     84.921        0.1228        -0.824       8
   2   -127.7068     83.228        0.1306        -0.402      10
   3  -127.71627     79.609        0.0481         0.247      10
   4  -127.71657     79.813        0.0018         0.007      11

VASP's OSZICAR for PbO, on the final 6×6×5 k-mesh:
       N       E                     dE             d eps       ncg     rms          rms(c)
DAV:   1    -0.127782765926E+03   -0.12778E+03   -0.16720E+00  4128   0.115E+01    0.154E+00
DAV:   2    -0.127721828165E+03    0.60938E-01   -0.56727E-01  5248   0.476E+00    0.696E-01
DAV:   3    -0.127719608895E+03    0.22193E-02   -0.31322E-02  4032   0.145E+00    0.335E-01
DAV:   4    -0.127719691558E+03   -0.82663E-04   -0.67646E-03  4784   0.773E-01    0.940E-02
DAV:   5    -0.127719535563E+03    0.15600E-03   -0.10456E-03  4816   0.357E-01    0.335E-02
DAV:   6    -0.127719552171E+03   -0.16609E-04   -0.11076E-04  4112   0.795E-02    0.119E-02
DAV:   7    -0.127719550928E+03    0.12431E-05   -0.59169E-06  4224   0.252E-02    0.138E-03
DAV:   8    -0.127719551573E+03   -0.64425E-06   -0.41376E-07  2656   0.421E-03
   1 F= -.12771955E+03 E0= -.12771955E+03  d E =-.124709E-24

IrO2, as DFT relaxed it:
P42/mnm; a 4.474, b 4.474, c 3.161, α 90.0, β 90.0, γ 90.0
Ir 2a 0.500 0.500 0.500
O 4f 0.691 0.691 0.000
Ir has 6 O at 1.95–1.99 Å.

The relaxation of IrO2 on the coarser k-mesh, printed by the script:
step   energy/eV  volume/Å³  force/(eV/Å)  pressure/GPa  cycles
   1  -134.26151     63.982        0.1291        -3.195      30
   2  -134.26945     63.284        0.0069         0.023      11

VASP's OSZICAR for IrO2, on the final 11×8×8 k-mesh:
       N       E                     dE             d eps       ncg     rms          rms(c)
DAV:   1     0.747653878862E+03    0.74765E+03   -0.39004E+04 15968   0.165E+03
DAV:   2    -0.108244990824E+03   -0.85590E+03   -0.78937E+03 20520   0.787E+02
DAV:   3    -0.168968589591E+03   -0.60724E+02   -0.58565E+02 23240   0.205E+02
DAV:   4    -0.170697265900E+03   -0.17287E+01   -0.17150E+01 21480   0.395E+01
DAV:   5    -0.170749073730E+03   -0.51808E-01   -0.51744E-01 21992   0.757E+00
DAV:   6    -0.170750761435E+03   -0.16877E-02   -0.16868E-02 22216   0.125E+00    0.961E+01
DAV:   7    -0.133854853542E+03    0.36896E+02   -0.11362E+01 19332   0.220E+01    0.634E+01
DAV:   8    -0.134528466793E+03   -0.67361E+00   -0.10607E+01 23800   0.320E+01    0.434E+01
DAV:   9    -0.134899418263E+03   -0.37095E+00   -0.84269E-01 20792   0.647E+00    0.468E+01
DAV:  10    -0.134568228604E+03    0.33119E+00   -0.28035E-01 22896   0.674E+00    0.370E+01
DAV:  11    -0.134144566591E+03    0.42366E+00   -0.89941E-01 23360   0.114E+01    0.222E+01
DAV:  12    -0.134270328087E+03   -0.12576E+00   -0.11789E-01 17668   0.257E+00    0.115E+01
DAV:  13    -0.134281623816E+03   -0.11296E-01   -0.43063E-02 23108   0.229E+00    0.600E+00
DAV:  14    -0.134280180006E+03    0.14438E-02   -0.11808E-02 23372   0.830E-01    0.353E+00
DAV:  15    -0.134282714175E+03   -0.25342E-02   -0.25483E-03 22232   0.543E-01    0.475E+00
DAV:  16    -0.134284834267E+03   -0.21201E-02   -0.17892E-03 21080   0.411E-01    0.152E+00
DAV:  17    -0.134285180102E+03   -0.34583E-03   -0.35537E-04 21396   0.165E-01    0.258E-01
DAV:  18    -0.134285260196E+03   -0.80095E-04   -0.20379E-04 22832   0.125E-01    0.460E-01
DAV:  19    -0.134285469271E+03   -0.20907E-03   -0.35858E-04 21788   0.166E-01    0.204E-01
DAV:  20    -0.134285507321E+03   -0.38049E-04   -0.31524E-05 18564   0.453E-02    0.637E-02
DAV:  21    -0.134285514848E+03   -0.75276E-05   -0.19853E-05 23184   0.409E-02    0.492E-02
DAV:  22    -0.134285517784E+03   -0.29356E-05   -0.37482E-06 10484   0.216E-02    0.326E-02
DAV:  23    -0.134285519101E+03   -0.13172E-05   -0.37721E-06 11384   0.173E-02
   1 F= -.13428552E+03 E0= -.13427856E+03  d E =-.139256E-01  mag=    -0.0013

The lowest states of the two searches for Ga2Ir4Pb4O15, in the potential:
group  atoms  Å³/atom  meV/atom
P1        50    13.19       0.0
P1        50    13.19       1.8
P1        50    13.13       3.0
P1        50    13.25       3.5
P1        50    12.84       7.5
P1        50    12.79       7.8
P1        50    12.86      36.4
P1        50    12.65      38.1
Cm        50    13.02      39.1
Cc        50    13.94      42.9
P1        50    12.84      43.0
P1        50    13.20      44.1

The lowest of them:
P1; a 6.357, b 9.428, c 11.655, α 82.3, β 74.5, γ 79.5
Ga 0.775 0.139 0.294
Ga 0.678 0.472 0.363
Ga 0.221 0.299 0.296
Ga 0.271 0.571 0.499
Ir 0.147 0.078 0.090
Ir 0.314 0.765 0.911
Ir 0.889 0.225 0.538
Ir 0.478 0.439 0.744
Ir 0.638 0.086 0.090
Ir 0.812 0.767 0.912
Ir 0.382 0.224 0.540
Ir 0.971 0.446 0.744
Pb 0.013 0.109 0.824
Pb 0.717 0.748 0.557
Pb 0.099 0.423 0.012
Pb 0.986 0.680 0.214
Pb 0.535 0.074 0.802
Pb 0.179 0.890 0.604
Pb 0.589 0.444 0.033
Pb 0.426 0.750 0.222
O 0.863 0.988 0.189
O 0.879 0.054 0.658
O 0.042 0.206 0.225
O 0.548 0.640 0.442
O 0.735 0.539 0.664
O 0.699 0.139 0.455
O 0.735 0.548 0.205
O 0.382 0.555 0.884
O 0.029 0.708 0.016
O 0.717 0.336 0.824
O 0.928 0.383 0.403
O 0.574 0.294 0.625
O 0.903 0.188 0.019
O 0.601 0.820 0.806
O 0.241 0.966 0.950
O 0.385 0.985 0.170
O 0.351 0.054 0.656
O 0.536 0.216 0.228
O 0.052 0.690 0.450
O 0.236 0.550 0.662
O 0.202 0.161 0.442
O 0.241 0.471 0.185
O 0.877 0.566 0.876
O 0.522 0.710 0.022
O 0.214 0.336 0.818
O 0.402 0.402 0.415
O 0.073 0.305 0.620
O 0.399 0.188 0.010
O 0.098 0.826 0.805
O 0.742 0.969 0.952
Ga has 4 or 5 O at 1.79–2.04 Å; Ir has 6 O at 1.94–2.12 Å; Pb has 3 to 9 O at 2.18–2.91 Å.

The lowest states of the two searches for Ga2Ir2Pb2O9, in the potential:
group  atoms  Å³/atom  meV/atom
P2/m      15    12.47       0.0
P2/m      15    12.47       0.0
Pm        15    12.18       9.9
Pm        30    12.50      15.0
P1        30    12.47      15.0
P1        15    12.46      15.1
P1        15    12.49      15.7
Cc        30    12.48      15.7
P1        30    12.56      17.8
P1        30    12.43      18.2
Pm        30    12.51      18.6
Pm        15    12.27      24.3

The lowest of them:
P2/m; a 6.308, b 3.167, c 9.367, α 90.0, β 91.6, γ 90.0
Ga 2m 0.214 0.000 0.790
Ir 1g 0.500 0.000 0.500
Ir 1f 0.000 0.500 0.500
Pb 2n 0.306 0.500 0.133
O 2m 0.014 0.000 0.635
O 2m 0.480 0.000 0.712
O 2n 0.693 0.500 0.512
O 2n 0.150 0.500 0.878
O 1d 0.500 0.000 0.000
Ga has 4 O at 1.83–1.90 Å; Ir has 6 O at 1.95–2.03 Å; Pb has 5 O at 2.38–2.56 Å.

The lowest states of the two searches for Ga2Ir4Pb3O14, in the potential:
group  atoms  Å³/atom  meV/atom
Pm        23    14.59       0.0
Pm        46    14.67       2.1
Pm        23    14.70       3.2
Cm        46    14.70      17.1
P1        46    14.70      17.5
P1        46    14.76      17.7
P1        46    12.99      34.6
P1        46    12.91      36.4
P1        46    13.16      38.2
P1        46    13.02      41.1
P1        46    13.07      41.6
Cm        46    13.12      44.3

The lowest of them:
Pm; a 6.389, b 6.185, c 8.787, α 90.0, β 104.8, γ 90.0
Ga 2c 0.833 0.747 0.324
Ir 2c 0.011 0.749 0.008
Ir 1b 0.503 0.500 0.007
Ir 1a 0.521 0.000 0.005
Pb 1a 0.123 0.000 0.679
Pb 1a 0.332 0.000 0.328
Pb 1b 0.699 0.500 0.674
O 1b 0.806 0.500 0.991
O 1a 0.821 0.000 0.999
O 2c 0.073 0.246 0.245
O 2c 0.451 0.749 0.861
O 1a 0.833 0.000 0.436
O 1b 0.827 0.500 0.438
O 2c 0.574 0.753 0.165
O 2c 0.946 0.751 0.775
O 1b 0.204 0.500 0.020
O 1a 0.221 0.000 0.033
Ga has 4 O at 1.83–1.88 Å; Ir has 6 O at 1.93–2.06 Å; Pb has 3 O at 2.20–2.50 Å.

The lowest states of the two searches for Ga2Ir3Pb4O13, in the potential:
group  atoms  Å³/atom  meV/atom
P1        44    14.54       0.0
P1        22    14.65       0.3
P1        44    14.55       0.5
P1        44    14.64       0.6
P1        44    14.51       3.1
P1        44    14.16       3.2
P1        22    14.74      16.0
P1        22    14.78      16.0
P1        22    14.82      16.5
P1        22    15.07      17.0
P1        22    15.11      17.6
P1        22    14.47      28.3

The lowest of them:
P1; a 6.027, b 8.009, c 13.494, α 97.8, β 90.2, γ 97.5
Ga 0.864 0.471 0.782
Ga 0.192 0.821 0.898
Ga 0.230 0.820 0.287
Ga 0.742 0.830 0.399
Ir 0.687 0.810 0.787
Ir 0.364 0.472 0.778
Ir 0.036 0.140 0.780
Ir 0.405 0.476 0.281
Ir 0.906 0.476 0.280
Ir 0.586 0.134 0.278
Pb 0.107 0.773 0.588
Pb 0.544 0.104 0.609
Pb 0.568 0.197 0.952
Pb 0.586 0.559 0.565
Pb 0.690 0.758 0.099
Pb 0.095 0.096 0.105
Pb 0.101 0.196 0.450
Pb 0.156 0.552 0.062
O 0.971 0.941 0.860
O 0.080 0.345 0.705
O 0.598 0.364 0.699
O 0.483 0.923 0.885
O 0.309 0.271 0.849
O 0.748 0.821 0.534
O 0.220 0.014 0.682
O 0.854 0.287 0.867
O 0.421 0.677 0.706
O 0.866 0.662 0.693
O 0.643 0.598 0.854
O 0.135 0.591 0.854
O 0.752 0.015 0.721
O 0.512 0.936 0.360
O 0.631 0.340 0.204
O 0.137 0.365 0.206
O 0.026 0.930 0.375
O 0.849 0.275 0.353
O 0.134 0.813 0.032
O 0.783 0.006 0.186
O 0.395 0.281 0.360
O 0.957 0.666 0.196
O 0.408 0.662 0.197
O 0.181 0.612 0.356
O 0.679 0.596 0.355
O 0.313 0.006 0.210
Ga has 4 or 6 O at 1.83–2.19 Å; Ir has 6 O at 1.95–2.06 Å; Pb has 3 or 4 O at 2.17–2.60 Å.

The lowest states of the two searches for Ga2Ir2Pb3O10, in the potential:
group  atoms  Å³/atom  meV/atom
P1        34    13.08       0.0
P1        34    13.02       0.4
P1        34    13.04       1.6
P1        17    13.40       6.7
P-1       34    13.79       9.0
P1        17    13.82       9.9
P1        17    13.82       9.9
P-1       34    13.81       9.9
P-1       34    13.80      10.0
P-1       34    13.80      10.0
P-1       34    13.87      13.8
P-1       34    13.86      14.1

The lowest of them:
P1; a 6.197, b 6.949, c 11.296, α 74.4, β 74.1, γ 77.0
Ga 0.324 0.800 0.965
Ga 0.654 0.935 0.728
Ga 0.833 0.773 0.962
Ga 0.159 0.964 0.729
Ir 0.990 0.657 0.206
Ir 0.571 0.812 0.466
Ir 0.490 0.659 0.205
Ir 0.073 0.814 0.465
Pb 0.916 0.354 0.507
Pb 0.870 0.168 0.195
Pb 0.745 0.248 0.878
Pb 0.436 0.329 0.485
Pb 0.364 0.171 0.196
Pb 0.254 0.491 0.758
O 0.888 0.730 0.374
O 0.571 0.542 0.582
O 0.757 0.471 0.264
O 0.410 0.760 0.795
O 0.872 0.143 0.696
O 0.061 0.087 0.346
O 0.571 0.981 0.904
O 0.092 0.608 0.033
O 0.729 0.843 0.136
O 0.756 0.901 0.556
O 0.389 0.734 0.372
O 0.096 0.540 0.579
O 0.258 0.472 0.265
O 0.934 0.752 0.788
O 0.386 0.140 0.682
O 0.566 0.082 0.344
O 0.041 0.995 0.908
O 0.586 0.607 0.034
O 0.226 0.846 0.137
O 0.252 0.902 0.558
Ga has 6 O at 1.92–2.11 Å; Ir has 6 O at 1.97–2.04 Å; Pb has 3 to 5 O at 2.22–2.68 Å.

The lowest states of the two searches for Ga2Ir3Pb2O11, in the potential:
group  atoms  Å³/atom  meV/atom
Cm        36    12.37       0.0
Cm        36    12.41       3.2
Cm        36    12.53       4.3
P1        36    12.37       4.3
Cm        36    12.76       8.9
P1        36    12.20       9.5
P1        18    14.42      30.1
P1        18    14.32      34.3
P1        18    14.42      34.3
P1        36    14.37      34.4
P1        36    14.34      34.8
P1        36    14.08      37.4

The lowest of them:
Cm; a 13.722, b 3.179, c 20.708, α 90.0, β 99.6, γ 90.0
Ga 2a 0.699 0.000 0.898
Ga 2a 0.754 0.500 0.263
Ga 2a 0.632 0.000 0.366
Ga 2a 0.844 0.000 0.129
Ir 2a 0.661 0.500 0.514
Ir 2a 0.524 0.500 0.793
Ir 2a 0.609 0.000 0.658
Ir 2a 0.661 0.500 0.033
Ir 2a 0.949 0.000 0.277
Ir 2a 0.564 0.000 0.159
Pb 2a 0.807 0.500 0.788
Pb 2a 0.929 0.500 0.960
Pb 2a 0.852 0.000 0.620
Pb 2a 0.908 0.500 0.449
O 2a 0.572 0.000 0.746
O 2a 0.522 0.500 0.631
O 2a 0.546 0.500 0.965
O 2a 0.653 0.500 0.857
O 2a 0.713 0.000 0.987
O 2a 0.652 0.000 0.571
O 2a 0.827 0.000 0.882
O 2a 0.980 0.500 0.840
O 2a 0.896 0.000 0.740
O 2a 0.699 0.500 0.681
O 2a 0.809 0.500 0.539
O 2a 0.502 0.000 0.236
O 2a 0.977 0.000 0.123
O 2a 0.514 0.500 0.484
O 2a 0.565 0.500 0.351
O 2a 0.676 0.000 0.455
O 2a 0.620 0.000 0.079
O 2a 0.721 0.000 0.310
O 2a 0.888 0.500 0.315
O 2a 0.820 0.000 0.214
O 2a 0.647 0.500 0.193
O 2a 0.798 0.500 0.091
Ga has 4 or 6 O at 1.81–2.17 Å; Ir has 6 O at 1.92–2.05 Å; Pb has 3 to 7 O at 2.20–2.75 Å.
